# Inelastic neutron scattering: Mg5Zn8Sn5O4F28, polymorph S6

The nominal charges in Mg5Zn8Sn5O4F28 are Mg +2, Zn +2, Sn +2, O -2 and F -1.

Inelastic neutron scattering of polymorph S6: peaks of a powder's coherent one-phonon spectrum at 20 K, from the learned potential's phonons, averaged over Q from 2 to 10 1/Å
A peak is a bin, 1.01 meV wide, that stands over three combined standard errors above the dip between it and any higher one. The search starts after the first bin that lies wholly above 0.1 THz, and at most the ten highest are listed.
| Energy (meV) | THz | S (fm² per meV and atom) | Standard error of S over ten batches of directions |
| --- | --- | --- | --- |
| 6.6 | 1.59 | 0.1004 | ±0.0023 |
| 8.6 | 2.08 | 0.0969 | ±0.0009 |
| 15.7 | 3.79 | 0.1210 | ±0.0010 |
| 21.7 | 5.25 | 0.0977 | ±0.0007 |
| 29.8 | 7.21 | 0.0656 | ±0.0010 |
| 33.8 | 8.18 | 0.0498 | ±0.0007 |
| 36.9 | 8.92 | 0.0526 | ±0.0005 |
| 45.0 | 10.87 | 0.0330 | ±0.0003 |
| 49.0 | 11.85 | 0.0278 | ±0.0007 |
| 54.1 | 13.07 | 0.0312 | ±0.0004 |

Limits and warnings
The bars cover the sampling alone. Incoherent scattering, absorption, scattering by several phonons and the modes' widths are left out, as is which Q and E an instrument can reach.
In S6 53% of the rms force at 600 K isn't harmonic, so its values at that temperature and above are rough.
For Sn in S6 44% of the rms force isn't harmonic at 300 K, so that element's motion is rough from there.
No separate long-range electric term is added to the phonons, so the splitting of longitudinal from transverse optical modes is missing at Γ and rough near it.

Wall time and hardware
The phonons, the pair distributions and the neutron spectra together, in the learned potential, for S6 (50 atoms in the cell): 118 s on one H100 and 20 CPU cores, both shared with up to five other calculations.
